# Self-consistent phonons for S3: Sr5Ge2Cl2

Its self-consistent runs, the preliminary ones and those for corrections included. Energies and band edges depend on the cutoff and k-points, and different programs and functionals share no zero. A gap that is reported also takes in k-points off these meshes
| Program | Functional | Cutoff (eV) | Cell | Å³/atom | k-points | Energy (eV) | Band edges on its mesh (eV) | Pressure (GPa) | Largest force (eV/Å) |
| --- | --- | --- | --- | --- | --- | --- | --- | --- | --- |
| Our DFT code | r2scan+rvv10 | 500 | Sr20Ge8Cl8 | 30.954 | 5 | −114198.80435 | 7.7660 8.1659 | −0.009 | 0.0600 |
| Our DFT code | r2scan+rvv10 | 500 | Sr20Ge8Cl8 | 30.950 | 9 | −114198.85271 | 7.7792 8.1771 | −0.002 | 0.0013 |
| Our DFT code | r2scan+rvv10 | 500 | Sr20Ge8Cl8 | 30.950 | 17 | −114198.86017 | 7.7788 8.1770 | −0.001 | 0.0019 |
| Our DFT code | r2scan+rvv10 | 500 | Sr20Ge8Cl8 | 30.950 | 9 | −114198.86338 | 7.6481 8.3488 | 0.000 | 0.0036 |
| Our DFT code | r2scan+rvv10 | 500 | Sr20Ge8Cl8 | 31.715 | 9 | −114197.07323 | 7.4427 8.0413 | −0.274 | 1.2521 |
| Our DFT code | r2scan+rvv10 | 500 | Sr20Ge8Cl8 | 31.715 | 9 | −114197.16855 | 7.4749 8.0248 | −0.214 | 1.2212 |
| Our DFT code | r2scan+rvv10 | 500 | Sr20Ge8Cl8 | 31.715 | 9 | −114197.21709 | 7.3749 7.9358 | −0.218 | 0.9104 |
| Our DFT code | r2scan+rvv10 | 500 | Sr20Ge8Cl8 | 31.715 | 9 | −114197.09391 | 7.3695 8.0382 | −0.119 | 1.4077 |
| Our DFT code | r2scan+rvv10 | 500 | Sr20Ge8Cl8 | 31.715 | 9 | −114197.52205 | 7.4456 8.0312 | −0.206 | 1.1519 |
| Our DFT code | r2scan+rvv10 | 500 | Sr20Ge8Cl8 | 31.715 | 9 | −114197.06666 | 7.3812 8.0719 | −0.042 | 2.1521 |
| Our DFT code | r2scan+rvv10 | 500 | Sr20Ge8Cl8 | 31.715 | 9 | −114197.15150 | 7.4228 8.1371 | −0.295 | 1.3678 |
| Our DFT code | r2scan+rvv10 | 500 | Sr20Ge8Cl8 | 31.715 | 9 | −114197.21907 | 7.3366 8.0366 | −0.326 | 1.4902 |
| Our DFT code | r2scan+rvv10 | 500 | Sr20Ge8Cl8 | 31.715 | 9 | −114197.04991 | 7.4258 7.9833 | −0.276 | 1.3968 |
| Our DFT code | r2scan+rvv10 | 500 | Sr20Ge8Cl8 | 31.715 | 9 | −114197.27829 | 7.4244 7.8054 | −0.271 | 1.0406 |
| Our DFT code | r2scan+rvv10 | 500 | Sr20Ge8Cl8 | 31.715 | 9 | −114197.44033 | 7.3986 8.0870 | −0.527 | 0.8436 |
| Our DFT code | r2scan+rvv10 | 500 | Sr20Ge8Cl8 | 31.715 | 9 | −114197.28996 | 7.4766 8.1359 | −0.267 | 0.9507 |
| Our DFT code | r2scan+rvv10 | 500 | Sr20Ge8Cl8 | 31.715 | 9 | −114197.61789 | 7.3969 8.0042 | −0.436 | 1.0162 |
| Our DFT code | r2scan+rvv10 | 500 | Sr20Ge8Cl8 | 31.715 | 9 | −114197.42641 | 7.4019 8.0407 | −0.212 | 1.2688 |
